# Thermal expansion and heat capacity: K12Mg4Zn3Sn5F36, polymorph S60

The nominal charges in K12Mg4Zn3Sn5F36 are K +1, Mg +2, Zn +2, Sn +2 and F -1.

Thermal expansion and heat capacity of polymorph S60, from harmonic phonons in the learned potential
| At 300 K | Value | Error bar | The bar covers |
| --- | --- | --- | --- |
| Volume expansion, first order (10⁻⁶/K) | 68.8 | ±25.1 | supercell, mesh and strain; the two theories |
| Volume expansion, quasi-harmonic over volume (10⁻⁶/K) | 93.9 | ±25.5 | the two theories; the fit's range |
| Grüneisen parameter, αBV/Cv | 1.01 | ±0.37 | supercell, mesh and strain; the two theories |
| Cp (J/(K mol of atoms)) | 22.63 | ±0.36 | supercell, mesh and strain; the expansion's bar |
| Vibrational entropy (J/(K mol of atoms)) | 29.35 | ±0.01 | supercell, mesh and strain |
| Static bulk modulus (GPa) | 34.0 | ±0.1 | supercell, mesh and strain |
| Bulk modulus, quasi-harmonic over volume (GPa) | 27.5 | ±1.1 | the fit's range |
| Cp (J/(g K)) | 0.665 | ±0.011 | supercell, mesh and strain; the expansion's bar |
| Debye temperature of the hot limit, from the mean square frequency (K) | 488 | not calculated | nothing |

Linear expansion of S60 at 300 K, to first order (10⁻⁶/K)
| Run | Along a | Along b | Along c | Least principal value | Middle | Greatest |
| --- | --- | --- | --- | --- | --- | --- |
| Main | 20.4 | 17.5 | 27.0 | 8.3 | 19.6 | 41.0 |
| Repeated with other settings | 19.9 | 17.8 | 29.4 | 14.8 | 19.4 | 36.0 |

Against temperature
| T (K) | Volume expansion, first order (10⁻⁶/K) | Volume expansion, quasi-harmonic over volume (10⁻⁶/K) | Cp, first order (J/(g K)) | Bulk modulus, quasi-harmonic over volume (GPa) |
| --- | --- | --- | --- | --- |
| 100 | 45.2 | 54.6 | 0.379 | 31.6 |
| 200 | 62.7 | 79.1 | 0.584 | 29.7 |
| 300 | 68.8 | 93.9 | 0.665 | 27.5 |
| 400 | 71.5 | 107.5 | 0.705 | 25.2 |
| 600 | 73.6 | none | 0.744 | none |

Sources of the error bar on the first-order volume expansion of S60, added in quadrature
| Source | Arithmetic | Change (10⁻⁶/K) |
| --- | --- | --- |
| supercell, mesh and strain | 70.13 − 68.85 | 1.28 |
| the two theories | 93.93 − 68.85 | 25.08 |

Limits and warnings
No bar covers anharmonicity beyond the quasi-harmonic level or the functional's error.
In S60 49% of the rms force at 600 K isn't harmonic, so its values at that temperature and above are rough.
For K in S60 44% of the rms force isn't harmonic at 300 K, so that element's motion is rough from there.
No separate long-range electric term is added to the phonons, so the splitting of longitudinal from transverse optical modes is missing at Γ and rough near it.
Values above room temperature assume that the phase survives.

Wall time and hardware
The relaxation and the phonons at rest, under strain and at each volume, with their tests, in the learned potential, for S60 (60 atoms in the cell): 400 s on one H100 and 20 CPU cores, both shared with up to five other calculations.
